# A search for the whole electrode reaction for F1-1: Na4Tl2Zn12Ag3Hg3Au36

Its self-consistent runs, the preliminary ones and those for corrections included. Energies and band edges depend on the program, functional, cutoff and k-points. VASP's pressures are less well converged than its energies
| Program | Functional | Cutoff (eV) | Cell | Å³/atom | k-points | Energy (eV) | Pressure (GPa) | Largest force (eV/Å) |
| --- | --- | --- | --- | --- | --- | --- | --- | --- |
| VASP | r2scan+rvv10 (spin) | 500 | Zn1Au1 | 15.577 | 14 | −58.32017 |  | 0.0000 |
| VASP | r2scan+rvv10 | 600 | Zn1Au1 | 15.433 | 35 | −58.35325 | 0.051 | 0.0000 |
| VASP | r2scan+rvv10 (spin) | 500 | Zn1Au1 | 15.433 | 60 | −58.35395 |  | 0.0000 |
| VASP | r2scan+rvv10 | 500 | Zn1Au1 | 15.433 | 60 | −58.35395 |  | 0.0000 |
| VASP | r2scan+rvv10 | 600 | Zn1Au1 | 15.433 | 140 | −58.36257 | −0.174 | 0.0000 |
| VASP | r2scan+rvv10 (spin) | 500 | Zn4Au12 | 16.820 | 8 | −629.19982 |  | 0.0458 |
| VASP | r2scan+rvv10 | 600 | Zn4Au12 | 16.355 | 12 | −629.49944 | −0.130 | 0.0105 |
| VASP | r2scan+rvv10 (spin) | 500 | Zn4Au12 | 16.355 | 27 | −629.42991 |  | 0.0326 |
| VASP | r2scan+rvv10 | 500 | Zn4Au12 | 16.355 | 27 | −629.42991 |  | 0.0357 |
| VASP | r2scan+rvv10 | 600 | Zn4Au12 | 16.355 | 42 | −629.50328 | 0.212 | 0.0704 |
| VASP | r2scan+rvv10 (spin) | 500 | Tl1Hg3 | 27.363 | 8 | −198.65180 |  | 0.0000 |
| VASP | r2scan+rvv10 | 600 | Tl1Hg3 | 26.381 | 10 | −198.79467 | 0.054 | 0.0000 |
| VASP | r2scan+rvv10 (spin) | 500 | Tl1Hg3 | 26.381 | 19 | −198.78901 |  | 0.0000 |
| VASP | r2scan+rvv10 | 500 | Tl1Hg3 | 26.381 | 19 | −198.78901 |  | 0.0000 |
| VASP | r2scan+rvv10 | 600 | Tl1Hg3 | 26.381 | 56 | −198.81708 | −0.273 | 0.0000 |
| VASP | r2scan+rvv10 (spin) | 500 | Au2Zn1Ag1 | 16.673 | 16 | −126.71312 |  | 0.0466 |
| VASP | r2scan+rvv10 | 600 | Au2Zn1Ag1 | 16.256 | 18 | −126.76081 | −0.077 | 0.0013 |
| VASP | r2scan+rvv10 (spin) | 500 | Au2Zn1Ag1 | 16.256 | 50 | −126.73096 |  | 0.0316 |
| VASP | r2scan+rvv10 | 500 | Au2Zn1Ag1 | 16.256 | 50 | −126.73096 |  | 0.0259 |
| VASP | r2scan+rvv10 | 600 | Au2Zn1Ag1 | 16.256 | 165 | −126.76214 | −0.031 | 0.0093 |
| VASP | r2scan+rvv10 (spin) | 500 | Au8Hg1Na3 | 20.239 | 5 | −457.23284 |  | 0.1447 |
| VASP | r2scan+rvv10 | 600 | Au8Hg1Na3 | 19.809 | 8 | −457.14643 | 0.013 | 0.0211 |
| VASP | r2scan+rvv10 (spin) | 500 | Au8Hg1Na3 | 19.809 | 16 | −457.27569 |  | 0.1457 |
| VASP | r2scan+rvv10 | 500 | Au8Hg1Na3 | 19.809 | 16 | −457.27568 |  | 0.1450 |
| VASP | r2scan+rvv10 | 600 | Au8Hg1Na3 | 19.809 | 28 | −457.25711 | −0.215 | 0.1474 |
| VASP | r2scan+rvv10 (spin) | 500 | Na3Tl1Au8 | 20.520 | 5 | −460.97585 |  | 0.1210 |
| VASP | r2scan+rvv10 | 600 | Na3Tl1Au8 | 20.190 | 8 | −460.97087 | −0.014 | 0.0070 |
| VASP | r2scan+rvv10 (spin) | 500 | Na3Tl1Au8 | 20.190 | 16 | −461.01485 |  | 0.2136 |
| VASP | r2scan+rvv10 | 500 | Na3Tl1Au8 | 20.190 | 16 | −461.01484 |  | 0.2131 |
| VASP | r2scan+rvv10 | 600 | Na3Tl1Au8 | 20.190 | 28 | −460.99208 | −0.276 | 0.2528 |
| VASP | r2scan+rvv10 | 600 | Na3Tl1Au8 | 20.055 | 28 | −461.06790 | 0.045 | 0.0168 |
| VASP | r2scan+rvv10 (spin) | 500 | Na2Au4 | 20.309 | 8 | −206.28670 |  | 0.0000 |
| VASP | r2scan+rvv10 | 600 | Na2Au4 | 19.809 | 8 | −206.32498 | 0.049 | 0.0000 |
| VASP | r2scan+rvv10 (spin) | 500 | Na2Au4 | 19.809 | 16 | −206.42751 |  | 0.0000 |
| VASP | r2scan+rvv10 | 500 | Na2Au4 | 19.809 | 16 | −206.42750 |  | 0.0000 |
| VASP | r2scan+rvv10 | 600 | Na2Au4 | 19.809 | 20 | −206.40251 | −0.011 | 0.0000 |
| VASP | r2scan+rvv10 (spin) | 500 | Au2Tl2 | 24.145 | 20 | −204.35172 |  | 0.1104 |
| VASP | r2scan+rvv10 | 600 | Au2Tl2 | 23.017 | 28 | −204.34654 | 0.014 | 0.0062 |
| VASP | r2scan+rvv10 (spin) | 500 | Au2Tl2 | 23.017 | 84 | −204.21382 |  | 0.1192 |
| VASP | r2scan+rvv10 | 500 | Au2Tl2 | 23.017 | 84 | −204.21381 |  | 0.1165 |
| VASP | r2scan+rvv10 | 600 | Au2Tl2 | 23.017 | 342 | −204.23861 | 0.277 | 0.0859 |
| VASP | r2scan+rvv10 (spin) | 500 | Na4Au2 | 24.741 | 9 | −113.54593 |  | 0.0142 |
| VASP | r2scan+rvv10 | 600 | Na4Au2 | 24.482 | 13 | −113.60415 | −0.012 | 0.0008 |
| VASP | r2scan+rvv10 (spin) | 500 | Na4Au2 | 24.482 | 27 | −113.49297 |  | 0.0361 |
| VASP | r2scan+rvv10 | 500 | Na4Au2 | 24.482 | 27 | −113.49297 |  | 0.0356 |
| VASP | r2scan+rvv10 | 600 | Na4Au2 | 24.482 | 42 | −113.46084 | 0.186 | 0.0115 |
| VASP | r2scan+rvv10 | 600 | Na4Au2 | 24.332 | 42 | −113.47771 | 0.047 | 0.0019 |
| VASP | r2scan+rvv10 (spin) | 500 | Na4Hg4 | 25.000 | 8 | −210.07323 |  | 0.0844 |
| VASP | r2scan+rvv10 | 600 | Na4Hg4 | 23.677 | 12 | −209.81886 | 0.029 | 0.0090 |
| VASP | r2scan+rvv10 | 600 | Na4Hg4 | 24.261 | 16 | −210.01231 | −0.009 | 0.0232 |
| VASP | r2scan+rvv10 | 600 | Na4Hg4 | 23.771 | 12 | −209.91436 | 0.024 | 0.0197 |
| VASP | r2scan+rvv10 | 600 | Na4Hg4 | 23.822 | 14 | −209.97698 | −0.025 | 0.0212 |
| VASP | r2scan+rvv10 | 600 | Na4Hg4 | 24.119 | 14 | −210.01903 | 0.007 | 0.0093 |
| VASP | r2scan+rvv10 (spin) | 500 | Na4Hg4 | 24.119 | 30 | −209.92610 |  | 0.0306 |
| VASP | r2scan+rvv10 | 500 | Na4Hg4 | 24.119 | 30 | −209.92610 |  | 0.0328 |
| VASP | r2scan+rvv10 | 600 | Na4Hg4 | 24.119 | 48 | −209.96205 | 0.125 | 0.0195 |
| VASP | r2scan+rvv10 (spin) | 500 | Na16Tl8 | 29.385 | 4 | −476.68320 |  | 0.0881 |
| VASP | r2scan+rvv10 | 600 | Na16Tl8 | 28.856 | 7 | −476.53277 | 0.011 | 0.0156 |
| VASP | r2scan+rvv10 | 600 | Na16Tl8 | 28.856 | 24 | −476.55202 | 0.051 | 0.0386 |
| VASP | r2scan+rvv10 (spin) | 500 | Na2Zn1Ag3 | 19.655 | 10 | −71.68293 |  | 0.0013 |
| VASP | r2scan+rvv10 | 600 | Na2Zn1Ag3 | 19.625 | 13 | −71.48501 | −0.021 | 0.0096 |
| VASP | r2scan+rvv10 (spin) | 500 | Na2Zn1Ag3 | 19.625 | 32 | −71.61541 |  | 0.0149 |
| VASP | r2scan+rvv10 | 500 | Na2Zn1Ag3 | 19.625 | 32 | −71.61542 |  | 0.0149 |
| VASP | r2scan+rvv10 | 600 | Na2Zn1Ag3 | 19.625 | 58 | −71.70182 | −0.392 | 0.0205 |
| VASP | r2scan+rvv10 | 600 | Na2Zn1Ag3 | 19.486 | 58 | −71.71599 | −0.012 | 0.0026 |
| VASP | r2scan+rvv10 (spin) | 500 | Na2Zn2Au2 | 18.497 | 13 | −124.15364 |  | 0.0076 |
| VASP | r2scan+rvv10 | 600 | Na2Zn2Au2 | 18.403 | 18 | −123.86142 | 0.037 | 0.0005 |
| VASP | r2scan+rvv10 (spin) | 500 | Na2Zn2Au2 | 18.403 | 38 | −124.16170 |  | 0.0018 |
| VASP | r2scan+rvv10 | 500 | Na2Zn2Au2 | 18.403 | 38 | −124.16170 |  | 0.0018 |
| VASP | r2scan+rvv10 | 600 | Na2Zn2Au2 | 18.403 | 77 | −124.17663 | −0.218 | 0.0019 |
| VASP | r2scan+rvv10 (spin) | 500 | Na4Hg3 | 26.059 | 6 | −160.50084 |  | 0.1324 |
| VASP | r2scan+rvv10 (spin) | 600 | Na4Hg3 | 25.473 | 10 | −160.65959 | 0.031 | 0.0049 |
| VASP | r2scan+rvv10 (spin) | 600 | Na4Hg3 | 25.472 | 10 | −160.65959 | 0.031 | 0.0049 |
| VASP | r2scan+rvv10 (spin) | 500 | Na4Hg3 | 25.473 | 22 | −160.58819 |  | 0.0402 |
| VASP | r2scan+rvv10 | 500 | Na4Hg3 | 25.473 | 22 | −160.58819 |  | 0.0404 |
| VASP | r2scan+rvv10 | 600 | Na4Hg3 | 25.473 | 35 | −160.62902 | 0.018 | 0.0467 |
| VASP | r2scan+rvv10 (spin) | 500 | Na2Ag3Au1 | 20.334 | 17 | −113.03326 |  | 0.0055 |
| VASP | r2scan+rvv10 | 600 | Na2Ag3Au1 | 20.199 | 24 | −113.11792 | 0.070 | 0.0019 |
| VASP | r2scan+rvv10 (spin) | 500 | Na2Ag3Au1 | 20.199 | 57 | −113.01490 |  | 0.0190 |
| VASP | r2scan+rvv10 | 500 | Na2Ag3Au1 | 20.199 | 57 | −113.01490 |  | 0.0190 |
| VASP | r2scan+rvv10 | 600 | Na2Ag3Au1 | 20.199 | 116 | −113.07918 | 0.027 | 0.0131 |
| VASP | r2scan+rvv10 | 600 | Na2Ag3Au1 | 20.094 | 116 | −113.12417 | 0.027 | 0.0060 |
| VASP | r2scan+rvv10 (spin) | 500 | Na8Zn2Au6 | 21.489 | 8 | −343.97918 |  | 0.0447 |
| VASP | r2scan+rvv10 | 600 | Na8Zn2Au6 | 20.902 | 8 | −344.04047 | 0.055 | 0.0063 |
| VASP | r2scan+rvv10 (spin) | 500 | Na8Zn2Au6 | 20.902 | 15 | −344.12129 |  | 0.0169 |
| VASP | r2scan+rvv10 | 500 | Na8Zn2Au6 | 20.902 | 15 | −344.12130 |  | 0.0172 |
| VASP | r2scan+rvv10 | 600 | Na8Zn2Au6 | 20.902 | 26 | −344.20612 | 0.001 | 0.0296 |
| VASP | r2scan+rvv10 (spin) | 500 | Na4Zn6Au2 | 18.036 | 8 | −165.67330 |  | 0.0246 |
| VASP | r2scan+rvv10 | 600 | Na4Zn6Au2 | 17.857 | 8 | −165.51816 | −0.030 | 0.0064 |
| VASP | r2scan+rvv10 (spin) | 500 | Na4Zn6Au2 | 17.857 | 21 | −165.46811 |  | 0.0397 |
| VASP | r2scan+rvv10 | 500 | Na4Zn6Au2 | 17.857 | 21 | −165.46813 |  | 0.0400 |
| VASP | r2scan+rvv10 | 600 | Na4Zn6Au2 | 17.857 | 30 | −165.40701 | 0.240 | 0.0963 |
| VASP | r2scan+rvv10 | 600 | Na4Zn6Au2 | 17.820 | 30 | −165.42192 | 0.092 | 0.0035 |
| VASP | r2scan+rvv10 (spin) | 500 | Na2Tl1Hg1 | 25.053 | 8 | −108.57557 |  | 0.0000 |
| VASP | r2scan+rvv10 | 600 | Na2Tl1Hg1 | 23.923 | 8 | −108.60090 | 0.034 | 0.0000 |
| VASP | r2scan+rvv10 | 600 | Na2Tl1Hg1 | 23.923 | 56 | −108.72443 | 0.142 | 0.0000 |
| VASP | r2scan+rvv10 (spin) | 500 | Na2Zn1Au3 | 19.142 | 10 | −165.45220 |  | 0.0325 |
| VASP | r2scan+rvv10 | 600 | Na2Zn1Au3 | 18.980 | 13 | −165.19270 | −0.010 | 0.0030 |
| VASP | r2scan+rvv10 (spin) | 500 | Na2Zn1Au3 | 18.980 | 32 | −165.42846 |  | 0.0057 |
| VASP | r2scan+rvv10 | 500 | Na2Zn1Au3 | 18.980 | 32 | −165.42846 |  | 0.0059 |
| VASP | r2scan+rvv10 | 600 | Na2Zn1Au3 | 18.980 | 58 | −165.48243 | −0.300 | 0.0021 |
